# Optical properties: LiErAlPbBr9, polymorph S9

The nominal charges in LiErAlPbBr9 are Li +1, Er +3, Al +3, Pb +2 and Br -1.

Optical properties of LiErAlPbBr9 in polymorph S9
Structure: S9 (P1), 52 atoms
4f electrons kept in the core: Er
Method: independent electrons in r²SCAN+rVV10, shifted by 0.57 eV to HSE06's gap
Left out: excitons, local fields (not in the ±; a field response has them), transitions that need a phonon, spin–orbit coupling in the spectrum, bands over 25 eV up


VASP, static dielectric tensor before the shift
     E(ev)        X           Y           Z          XY          YZ          ZX
    0.000000    3.812067    3.803843    3.865976   -0.000082   -0.028073   -0.010571

VASP, HSE06's levels at the band edges (eV)
 k-point     3 :       0.0000    0.5000    0.5000
  band No.  band energies     occupation
    187      -1.1258      2.00000
    188      -1.0244      2.00000
    189       3.3834      0.00000
    190       3.6549      0.00000

Direct transitions in r²SCAN+rVV10, with oscillator strengths f along x, y, z
lowest: 3.834 eV at (0, 0.5, 0.5), (Br p 93%) → (Pb p 64%, Br p 15% and Br s 11%), f = 0.0083, 0.0076, 0.0080
lowest with f ≥ 0.05: 4.031 eV at (0, 0.5, 0.5), (Br p 91%) → (Pb p 64%, Br p 15% and Br s 11%), f = 0.0209, 0.0059, 0.1251

First and highest prominent peaks of the mean ε₂ below 14 eV
5.88 eV: 5.35, Br p → Pb p 37% and Br p → Er d 29%
9.40 eV: 4.45, Br p → Br p 22% and Br p → Er d 21%

Colour of daylight after 10 µm (CIELAB)
after the shift: L* 100, a* 0, b* 0
with no shift: L* 100, a* 0, b* 0

Values (± is the change between k-meshes, and at least the last digit; the spectrum's two meshes share their count along a₂ and a₃)
Gap in r²SCAN+rVV10 (eV): 3.83
Gap in HSE06 (eV): 4.41 ± 0.01
Least direct gap after the shift (eV): 4.41 ± 0.01
Gap in HSE06 with r²SCAN's spin–orbit change (eV): 3.76 ± 0.01
Mean electronic permittivity after the shift: 3.63 ± 0.01
Most that the missing bands could add to it, by the sum rule: 0.05
Mean permittivity with no shift: 3.83
Mean index at 589 nm: 1.960 ± 0.002
Birefringence at 589 nm without local fields: 0.024 ± 0.001
Abbe number: 24 ± 1
Energy at which absorption first reaches 1 per µm (eV): 4.63 ± 0.01
Absorption 0.5 eV above the least direct gap (1/µm): 5.4 ± 0.3
Exciton's radius in the hydrogen model (Å): 2.4 (under the model's least radius, 8; binding: no value)



Wall time and hardware
Rough PBE steps, only to start the orbitals (for the spectrum), in VASP at 600 eV, 52 atoms of S9 (P1), 8 k-points, 240 bands: 435 s on 60 CPU cores (AMD EPYC)
r²SCAN+rVV10, self-consistent (for the spectrum), in VASP at 600 eV, 52 atoms of S9 (P1), 8 k-points, 240 bands: 605 s on 60 CPU cores (AMD EPYC)
r²SCAN+rVV10, dielectric function at the held density (for the spectrum; 2 runs of its k-mesh series together), in VASP at 600 eV, 52 atoms of S9 (P1), 8 k-points, 660 bands: 2451 s on 60 CPU cores (AMD EPYC)
r²SCAN+rVV10, dipoles at single k-points at the held density (for the spectrum), in VASP at 600 eV, 52 atoms of S9 (P1), 2 k-points, 300 bands: 508 s on 60 CPU cores (AMD EPYC)
Rough PBE steps, only to start the orbitals (for HSE06's gap), in VASP at 500 eV, 52 atoms of S9 (P1), 2 k-points, 240 bands: 107 s on 60 CPU cores (AMD EPYC)
r²SCAN, self-consistent (for HSE06's gap), in VASP at 500 eV, 52 atoms of S9 (P1), 2 k-points, 240 bands: 135 s on 60 CPU cores (AMD EPYC)
r²SCAN, continued with the band edges' points (for HSE06's gap), in VASP at 500 eV, 52 atoms of S9 (P1), 3 k-points, 235 bands: 147 s on 60 CPU cores (AMD EPYC)
HSE06, self-consistent from converged r²SCAN orbitals (for HSE06's gap), in VASP at 500 eV, 52 atoms of S9 (P1), 3 k-points, 220 bands: 647 s on 60 CPU cores (AMD EPYC)
Rough PBE steps, only to start the orbitals (for the error bar of HSE06's gap), in VASP at 500 eV, 52 atoms of S9 (P1), 1 k-point, 240 bands: 32 s on 60 CPU cores (Intel(R) Xeon(R) Processor)
r²SCAN, self-consistent (for the error bar of HSE06's gap), in VASP at 500 eV, 52 atoms of S9 (P1), 1 k-point, 240 bands: 38 s on 60 CPU cores (Intel(R) Xeon(R) Processor)
r²SCAN, continued with the band edges' points (for the error bar of HSE06's gap), in VASP at 500 eV, 52 atoms of S9 (P1), 2 k-points, 240 bands: 87 s on 60 CPU cores (Intel(R) Xeon(R) Processor)
HSE06, self-consistent from converged r²SCAN orbitals (for the error bar of HSE06's gap), in VASP at 500 eV, 52 atoms of S9 (P1), 2 k-points, 240 bands: 183 s on 60 CPU cores (Intel(R) Xeon(R) Processor)
Rough PBE steps, only to start the orbitals (for the spin–orbit change), in VASP at 500 eV, 52 atoms of S9 (P1), 1 k-point, 240 bands: 38 s on 60 CPU cores (Intel(R) Xeon(R) Processor)
r²SCAN, self-consistent (for the spin–orbit change), in VASP at 500 eV, 52 atoms of S9 (P1), 1 k-point, 240 bands: 54 s on 60 CPU cores (Intel(R) Xeon(R) Processor)
r²SCAN, continued with the band edges' points (for the spin–orbit change), in VASP at 500 eV, 52 atoms of S9 (P1), 2 k-points, 240 bands: 108 s on 60 CPU cores (Intel(R) Xeon(R) Processor)
Rough PBE steps, only to start the orbitals of spinors (for the spin–orbit change), in VASP at 500 eV, 52 atoms of S9 (P1), 1 k-point, 480 bands: 136 s on 60 CPU cores (Intel(R) Xeon(R) Processor)
r²SCAN with spin–orbit coupling, self-consistent (for the spin–orbit change), in VASP at 500 eV, 52 atoms of S9 (P1), 1 k-point, 480 bands: 222 s on 60 CPU cores (Intel(R) Xeon(R) Processor)
r²SCAN with spin–orbit coupling, continued with the band edges' points (for the spin–orbit change), in VASP at 500 eV, 52 atoms of S9 (P1), 2 k-points, 480 bands: 340 s on 60 CPU cores (Intel(R) Xeon(R) Processor)

Further known sources of error: the limited number of empty bands.
